# A search for the easiest sulfiding for S2: GdMnSbO5

Its self-consistent runs, the preliminary ones and those for corrections included. Energies and band edges depend on the cutoff and k-points, and different programs and functionals share no zero
| Program | Functional | Cutoff (eV) | Cell | Å³/atom | k-points | Energy (eV) | Pressure (GPa) | Largest force (eV/Å) |
| --- | --- | --- | --- | --- | --- | --- | --- | --- |
| VASP | r2scan+rvv10 (spin) | 500 | Mn6O8 | 11.164 | 8 | −171.78652 |  | 0.0314 |
| VASP | r2scan+rvv10 (spin) | 600 | Mn6O8 | 11.203 | 8 | −171.84262 | −0.046 | 0.0088 |
| VASP | r2scan+rvv10 (spin) | 600 | Mn6O8 | 11.203 | 21 | −171.84262 | −0.049 | 0.0092 |
| VASP | r2scan+rvv10 (spin) | 500 | Mn6O8 | 11.203 | 12 | −172.09122 |  | 0.2442 |
| VASP | r2scan+rvv10 (spin) | 500 | Mn6O8 | 11.203 | 12 | −171.78896 |  | 0.0216 |
| VASP | r2scan+rvv10 (spin) | 500 | Mn6O8 | 11.203 | 12 | −172.17910 |  | 0.1269 |
| VASP | r2scan+rvv10 (spin) | 500 | Mn6O8 | 11.203 | 18 | −172.27445 |  | 0.2002 |
| VASP | r2scan+rvv10 (spin) | 600 | Mn6O8 | 11.007 | 8 | −172.36959 | 0.028 | 0.0120 |
| VASP | r2scan+rvv10 (spin) | 500 | Gd6Sb2O14 | 13.703 | 7 | −443.83616 |  | 0.0574 |
| VASP | r2scan+rvv10 (spin) | 600 | Gd6Sb2O14 | 13.602 | 7 | −443.89027 | 0.010 | 0.0071 |
| VASP | r2scan+rvv10 (spin) | 500 | Gd6Sb2O14 | 13.602 | 7 | −443.86257 |  | 0.0089 |
| VASP | r2scan+rvv10 (spin) | 500 | Gd6Sb2O14 | 13.602 | 7 | −443.84644 |  | 0.0064 |
| VASP | r2scan+rvv10 (spin) | 500 | Gd6Sb2O14 | 13.602 | 7 | −443.86605 |  | 0.0103 |
| VASP | r2scan+rvv10 (spin) | 600 | Gd6Sb2O14 | 13.602 | 18 | −443.91051 | −0.007 | 0.0075 |
| VASP | r2scan+rvv10 (spin) | 500 | Gd6Sb10O24 | 16.055 | 3 | −729.74136 |  | 0.0823 |
| VASP | r2scan+rvv10 (spin) | 600 | Gd6Sb10O24 | 15.857 | 3 | −729.84456 | 0.069 | 0.0222 |
| VASP | r2scan+rvv10 (spin) | 500 | Gd6Sb10O24 | 15.857 | 4 | −729.77800 |  | 0.0308 |
| VASP | r2scan+rvv10 (spin) | 500 | Gd6Sb10O24 | 15.857 | 3 | −729.77526 |  | 0.0305 |
| VASP | r2scan+rvv10 (spin) | 500 | Gd6Sb10O24 | 15.857 | 4 | −729.78020 |  | 0.0311 |
| VASP | r2scan+rvv10 (spin) | 600 | Gd6Sb10O24 | 15.857 | 9 | −729.85785 | 0.023 | 0.0263 |
| VASP | r2scan+rvv10 (spin) | 500 | Gd3Mn2Sb3O14 | 12.583 | 6 | −365.52000 |  | 0.0817 |
| VASP | r2scan+rvv10 (spin) | 600 | Gd3Mn2Sb3O14 | 12.529 | 6 | −365.56500 | −0.035 | 0.0080 |
| VASP | r2scan+rvv10 (spin) | 600 | Gd3Mn2Sb3O14 | 12.529 | 18 | −365.56641 | −0.039 | 0.0075 |
| VASP | r2scan+rvv10 (spin) | 500 | Gd3Mn2Sb3O14 | 12.529 | 10 | −365.52841 |  | 0.0132 |
| VASP | r2scan+rvv10 (spin) | 500 | Gd3Mn2Sb3O14 | 12.529 | 10 | −365.52852 |  | 0.0097 |
| VASP | r2scan+rvv10 (spin) | 500 | Gd3Mn2Sb3O14 | 12.529 | 10 | −365.54471 |  | 0.0229 |
| VASP | r2scan+rvv10 (spin) | 500 | Gd3Mn2Sb3O14 | 12.529 | 10 | −365.55583 |  | 0.0153 |
| VASP | r2scan+rvv10 (spin) | 600 | Gd3Mn2Sb3O14 | 12.529 | 14 | −365.59363 | −0.111 | 0.0116 |
| VASP | r2scan+rvv10 (spin) | 500 | Mn16O24 | 10.415 | 4 | −453.12808 |  | 4.1524 |
| VASP | r2scan+rvv10 (spin) | 600 | Mn16O24 | 10.373 | 4 | −480.54117 | −0.029 | 0.0261 |
| VASP | r2scan+rvv10 (spin) | 500 | Mn16O24 | 10.373 | 7 | −478.94469 |  | 0.3851 |
| VASP | r2scan+rvv10 (spin) | 500 | Mn16O24 | 10.373 | 7 | −480.37016 |  | 0.0351 |
| VASP | r2scan+rvv10 (spin) | 500 | Mn16O24 | 10.373 | 14 | −479.34915 |  | 0.3776 |
| VASP | r2scan+rvv10 (spin) | 600 | Mn16O24 | 10.336 | 10 | −479.89196 | −0.025 | 0.0392 |
| VASP | r2scan+rvv10 (spin) | 600 | Mn16O24 | 10.373 | 11 | −480.52871 | −0.056 | 0.0249 |
| VASP | r2scan+rvv10 (spin) | 600 | Mn16O24 | 10.336 | 21 | −479.89190 | −0.041 | 0.0400 |
| VASP | r2scan+rvv10 | 600 | S1H2 | 650.000 | 1 | −14.82476 | −0.001 | 0.0001 |
| VASP | r2scan+rvv10 | 600 | S1H2 | 650.000 | 1 | −14.82476 | −0.001 | 0.0002 |
| VASP | r2scan+rvv10 | 600 | O1H2 | 650.000 | 1 | −15.06425 | −0.002 | 0.0013 |
| VASP | r2scan+rvv10 | 600 | O1H2 | 650.000 | 1 | −15.06426 | −0.002 | 0.0012 |
| VASP | r2scan+rvv10 (spin) | 500 | Mn1S1 | 21.856 | 10 | −25.88252 |  | 0.0000 |
| VASP | r2scan+rvv10 (spin) | 600 | Mn1S1 | 22.296 | 10 | −25.89630 | −0.123 | 0.0000 |
| VASP | r2scan+rvv10 (spin) | 600 | Mn1S1 | 22.296 | 45 | −25.90011 | 0.049 | 0.0000 |
| VASP | r2scan+rvv10 (spin) | 500 | Mn2S2 | 22.296 | 20 | −52.12881 |  | 0.0000 |
| VASP | r2scan+rvv10 (spin) | 500 | Mn1S1 | 22.296 | 16 | −25.88930 |  | 0.0000 |
| VASP | r2scan+rvv10 (spin) | 500 | Mn2S2 | 22.296 | 16 | −52.04869 |  | 0.2120 |
| VASP | r2scan+rvv10 (spin) | 500 | Mn4S4 | 22.296 | 15 | −104.27613 |  | 0.0000 |
| VASP | r2scan+rvv10 (spin) | 500 | Mn1S1 | 22.296 | 19 | −25.89015 |  | 0.0000 |
| VASP | r2scan+rvv10 (spin) | 600 | Mn4S4 | 20.925 | 5 | −104.41390 | −0.020 | 0.0000 |
| VASP | r2scan+rvv10 (spin) | 600 | Mn2S2 | 20.926 | 9 | −52.20522 | 0.123 | 0.0000 |
| VASP | r2scan+rvv10 (spin) | 600 | Mn4S4 | 20.925 | 21 | −104.43273 | 0.309 | 0.0000 |
| VASP | r2scan+rvv10 (spin) | 600 | Mn2S2 | 20.926 | 39 | −52.20700 | 0.371 | 0.0000 |
| VASP | r2scan+rvv10 (spin) | 500 | Mn1S2 | 19.612 | 17 | −34.07931 |  | 0.0379 |
| VASP | r2scan+rvv10 (spin) | 600 | Mn1S2 | 18.336 | 17 | −34.11608 | −0.089 | 0.0013 |
| VASP | r2scan+rvv10 (spin) | 600 | Mn1S2 | 18.295 | 24 | −34.11690 | 0.001 | 0.0049 |
| VASP | r2scan+rvv10 (spin) | 600 | Mn1S2 | 18.295 | 69 | −34.12772 | −0.048 | 0.0079 |
| VASP | r2scan+rvv10 (spin) | 500 | Mn2S4 | 18.295 | 34 | −68.14543 |  | 0.1054 |
| VASP | r2scan+rvv10 (spin) | 500 | Mn1S2 | 18.295 | 29 | −34.11406 |  | 0.0067 |
| VASP | r2scan+rvv10 (spin) | 500 | Mn1S2 | 18.295 | 28 | −34.11132 |  | 0.0089 |
| VASP | r2scan+rvv10 (spin) | 500 | Mn2S4 | 18.295 | 16 | −68.22323 |  | 0.0231 |
| VASP | r2scan+rvv10 (spin) | 500 | Mn2S4 | 18.295 | 36 | −68.14166 |  | 0.1007 |
| VASP | r2scan+rvv10 (spin) | 500 | Mn4S8 | 18.295 | 8 | −136.44616 |  | 0.0188 |
| VASP | r2scan+rvv10 (spin) | 600 | Mn1S2 | 18.295 | 56 | −34.12761 | −0.039 | 0.0071 |
| VASP | r2scan+rvv10 (spin) | 500 | Mn1S2 | 19.612 | 54 | −34.09372 |  | 0.0431 |
| VASP | r2scan+rvv10 (spin) | 500 | Mn2S4 | 19.612 | 92 | −68.11306 |  | 0.1629 |
| VASP | r2scan+rvv10 (spin) | 500 | Mn1S2 | 19.612 | 69 | −34.09368 |  | 0.0434 |
| VASP | r2scan+rvv10 (spin) | 500 | Sb8S12 | 25.811 | 8 | −302.90917 |  | 0.1109 |
| VASP | r2scan+rvv10 | 600 | Sb8S12 | 24.869 | 4 | −302.88710 | 0.019 | 0.0059 |
| VASP | r2scan+rvv10 | 600 | Sb8S12 | 24.869 | 15 | −302.95026 | 0.031 | 0.0526 |
| VASP | r2scan+rvv10 (spin) | 500 | Gd4S6O24 | 17.672 | 4 | −424.19274 |  | 0.2699 |
| VASP | r2scan+rvv10 (spin) | 600 | Gd4S6O24 | 17.295 | 3 | −424.41229 | −0.050 | 0.0185 |
| VASP | r2scan+rvv10 (spin) | 500 | Gd4S6O24 | 17.295 | 4 | −424.24131 |  | 0.0467 |
| VASP | r2scan+rvv10 (spin) | 500 | Gd4S6O24 | 17.295 | 4 | −424.24097 |  | 0.0472 |
| VASP | r2scan+rvv10 (spin) | 500 | Gd4S6O24 | 17.295 | 4 | −424.24124 |  | 0.0466 |
| VASP | r2scan+rvv10 (spin) | 600 | Gd4S6O24 | 17.295 | 10 | −424.41024 | −0.159 | 0.0194 |
| VASP | r2scan+rvv10 (spin) | 500 | Sb4O8 | 12.907 | 13 | −166.10136 |  | 0.0462 |
| VASP | r2scan+rvv10 | 600 | Sb4O8 | 12.714 | 12 | −166.12667 | −0.067 | 0.0103 |
| VASP | r2scan+rvv10 | 600 | Sb4O8 | 12.714 | 42 | −166.12368 | −0.084 | 0.0111 |
| VASP | r2scan+rvv10 (spin) | 500 | Gd1Mn7O12 | 10.202 | 4 | −269.09466 |  | 0.1005 |
| VASP | r2scan+rvv10 (spin) | 600 | Gd1Mn7O12 | 10.125 | 7 | −269.14085 | 0.011 | 0.0222 |
| VASP | r2scan+rvv10 (spin) | 500 | Gd1Mn7O12 | 10.125 | 8 | −268.71268 |  | 0.3137 |
| VASP | r2scan+rvv10 (spin) | 500 | Gd1Mn7O12 | 10.125 | 8 | −269.10623 |  | 0.0432 |
| VASP | r2scan+rvv10 (spin) | 500 | Gd1Mn7O12 | 10.125 | 8 | −269.11857 |  | 0.0459 |
| VASP | r2scan+rvv10 (spin) | 500 | Gd1Mn7O12 | 10.125 | 8 | −268.77642 |  | 0.3223 |
| VASP | r2scan+rvv10 (spin) | 500 | Gd2Mn14O24 | 10.125 | 6 | −535.85948 |  | 0.1511 |
| VASP | r2scan+rvv10 (spin) | 500 | Gd2Mn14O24 | 10.125 | 14 | −537.47337 |  | 0.3221 |
| VASP | r2scan+rvv10 (spin) | 600 | Gd1Mn7O12 | 10.125 | 18 | −269.19184 | −0.165 | 0.0490 |
| VASP | r2scan+rvv10 (spin) | 500 | S8Mn2Sb4 | 24.593 | 9 | −203.54156 |  | 0.0805 |
| VASP | r2scan+rvv10 (spin) | 600 | S8Mn2Sb4 | 23.614 | 6 | −203.60855 | 0.007 | 0.0056 |
| VASP | r2scan+rvv10 (spin) | 500 | S8Mn2Sb4 | 23.614 | 9 | −203.59302 |  | 0.0425 |
| VASP | r2scan+rvv10 (spin) | 500 | S8Mn2Sb4 | 23.614 | 9 | −203.58760 |  | 0.0409 |
| VASP | r2scan+rvv10 (spin) | 500 | S16Mn4Sb8 | 23.614 | 7 | −407.24974 |  | 0.0804 |
| VASP | r2scan+rvv10 (spin) | 500 | S8Mn2Sb4 | 23.614 | 11 | −203.59588 |  | 0.0471 |
| VASP | r2scan+rvv10 (spin) | 600 | S16Mn4Sb8 | 23.614 | 18 | −407.32525 | −0.059 | 0.0743 |
| VASP | r2scan+rvv10 (spin) | 500 | Gd1Mn1Sb1O6 | 12.357 | 13 | −138.33987 |  | 0.0569 |
| VASP | r2scan+rvv10 (spin) | 600 | Gd1Mn1Sb1O6 | 12.288 | 10 | −138.36596 | −0.006 | 0.0041 |
| VASP | r2scan+rvv10 (spin) | 500 | Gd1Mn1Sb1O6 | 12.288 | 13 | −138.34454 |  | 0.0227 |
| VASP | r2scan+rvv10 (spin) | 500 | Gd1Mn1Sb1O6 | 12.288 | 13 | −138.34390 |  | 0.0164 |
| VASP | r2scan+rvv10 (spin) | 500 | Gd2Mn2Sb2O12 | 12.288 | 20 | −276.69051 |  | 0.0248 |
| VASP | r2scan+rvv10 (spin) | 600 | Gd1Mn1Sb1O6 | 12.288 | 34 | −138.36776 | −0.042 | 0.0113 |
